# The study of a defect for F2-1: Sn4B6Pb5O18

Its self-consistent runs, the preliminary ones and those for corrections included. Energies and band edges depend on the cutoff and k-points, and different programs and functionals share no zero. A gap that is reported also takes in k-points off these meshes
| Program | Functional | Cutoff (eV) | Cell | Å³/atom | k-points | Energy (eV) | Band edges on its mesh (eV) | Pressure (GPa) | Largest force (eV/Å) |
| --- | --- | --- | --- | --- | --- | --- | --- | --- | --- |
| Our DFT code | r2scan+rvv10 | 500 | Pb5Sn4B6O18 | 15.913 | 13 | −94918.71501 | 6.1581 8.3196 | −0.144 | 0.1025 |
| Our DFT code | r2scan+rvv10 | 500 | Pb5Sn4B6O18 | 15.863 | 13 | −94918.71746 | 6.2178 8.3546 | 0.001 | 0.0031 |
| Our DFT code | r2scan+rvv10 | 500 | Pb5Sn4B6O18 | 15.863 | 50 | −94918.71754 | 6.2741 8.3238 | 0.001 | 0.0031 |
| Our DFT code | r2scan (the frozen core as stored) | 500 | Pb5Sn4B6O18 | 15.863 | 13 | −94948.90913 | 6.2319 8.4401 | 0.932 | 0.0702 |
| Our DFT code | r2scan (the frozen core as stored) | 500 | Pb5Sn4B6O18 | 15.863 | 50 | −94948.90921 | 6.2880 8.4100 | 0.932 | 0.0701 |
| Our DFT code | r2scan (the frozen core as stored) | 500 | Pb5Sn4B6O18 | 15.863 | 50 | −94948.90921 | 6.2880 8.4100 |  |  |
| Our DFT code | hse06 (the frozen core as stored) | 500 | Pb5Sn4B6O18 | 15.863 | 7 | −94823.30521 | 5.8897 8.6447 |  |  |
| Our DFT code | r2scan (the frozen core as stored) | 500 | Pb5Sn4B6O18 | 15.863 | 22 | −94948.90925 | 6.2504 8.4112 | 0.932 | 0.0701 |
| VASP | r2scan | 420 | Pb5Sn4B6O18 | 15.863 | 22 | −595.42595 |  | −0.336 | 0.0905 |
| VASP | r2scan+rvv10 | 420 | Pb5Sn4B6O18 | 15.863 | 22 | −588.07450 |  | −1.215 | 0.1086 |
| Our DFT code | r2scan | 500 | Pb5Sn4B6O18 | 15.863 | 13 | −94948.92326 | 6.2320 8.4380 | 0.952 | 0.0548 |
| Our DFT code | r2scan | 500 | Pb5Sn4B6O18 | 15.863 | 50 | −94948.92333 | 6.2881 8.4079 | 0.952 | 0.0549 |
| Our DFT code | r2scan | 500 | Pb5Sn4B6O18 | 15.863 | 13 | −94948.92326 | 6.2320 8.4380 |  |  |
| Our DFT code | r2scan | 500 | Pb5Sn4B6O18 | 15.863 | 16 | −94948.92337 | 6.2320 8.4070 |  |  |
| VASP | r2scan+rvv10 | 420 | B12 | 7.224 | 32 | −87.84934 |  | 0.041 | 0.0627 |
| VASP | r2scan+rvv10 | 420 | Bi2 | 36.734 | 85 | −116.42882 |  | −0.655 | 0.0733 |
| VASP | r2scan+rvv10 | 420 | Pb1 | 31.126 | 72 | −55.89972 |  | −0.529 | 0.0000 |
| VASP | r2scan+rvv10 | 420 | Sn2 | 35.394 | 35 | −48.67531 |  | −0.594 | 0.0000 |
| Our DFT code | r2scan+rvv10 (spin) | 500 | Sn2O4 | 12.091 | 24 | −14347.62643 | 8.8594 10.6065 | −1.391 | 0.0435 |
| Our DFT code | r2scan+rvv10 | 500 | Sn2O4 | 12.001 | 15 | −14347.62801 | 8.9726 10.7883 | −0.029 | 0.0002 |
| Our DFT code | r2scan+rvv10 | 500 | Sn2O4 | 12.001 | 64 | −14347.62949 | 8.9719 10.7881 | −0.003 | 0.0011 |
| Our DFT code | r2scan+rvv10 (spin) | 500 | B8Pb2O14 | 8.556 | 18 | −33065.13587 | 8.0674 12.8422 | −1.067 | 0.0991 |
| Our DFT code | r2scan+rvv10 | 500 | B8Pb2O14 | 8.481 | 13 | −33065.14636 | 8.2674 13.0493 | 0.082 | 0.0254 |
| Our DFT code | r2scan+rvv10 | 500 | B8Pb2O14 | 8.481 | 48 | −33065.14638 | 8.2436 13.0493 | 0.082 | 0.0253 |

Its other runs
| Program | Run | Functional | Cutoff or basis | Atoms | k-mesh | Charge | Energy (eV) | Levels round the gap (eV) |
| --- | --- | --- | --- | --- | --- | --- | --- | --- |
| VASP | supercell | pbesol | 420 eV | 99 | one point |  | −698.40969 | 1.959 2.276 4.453 4.534 |
| VASP | supercell | pbesol | 420 eV | 99 | one point | +1 | −701.24522 | 2.030 2.333 4.320 4.463 |
| VASP | supercell | pbesol | 420 eV | 99 | one point | +1 | −701.55758 | 2.013 2.284 4.484 4.532 |
| VASP | supercell | pbesol | 420 eV | 99 | one point | +1 | −701.72941 | 2.033 2.349 4.491 4.572 |
| VASP | supercell | pbesol | 420 eV | 99 | one point | -1 | −693.10978 | 2.305 4.157 4.455 4.548 |
| VASP | supercell | pbesol | 420 eV | 99 | one point | -1 | −693.10644 | 2.308 4.159 4.450 4.545 |
| VASP | supercell | pbesol | 420 eV | 99 | one point | -1 | −693.10600 | 2.311 4.169 4.459 4.550 |
| VASP | supercell | pbesol | 420 eV | 99 | one point | -1 | −693.10603 | 2.300 4.169 4.453 4.537 |
| VASP | supercell | pbesol | 420 eV | 99 | one point | -1 | −693.10168 | 2.305 4.140 4.444 4.544 |
| VASP | supercell | pbesol | 420 eV | 99 | one point |  | −697.37944 | 2.325 4.233 4.485 4.583; 2.044 2.340 4.376 4.547 |
| VASP | supercell | pbesol | 420 eV | 99 | one point |  | −697.38249 | 2.317 4.237 4.487 4.577; 2.034 2.333 4.372 4.550 |
| VASP | supercell | pbesol | 420 eV | 99 | one point |  | −697.38160 | 2.323 4.238 4.486 4.585; 2.042 2.338 4.379 4.548 |
| VASP | supercell | r2scan+rvv10 | 420 eV | 99 | one point |  | −1764.20836 | 3.123 3.385 5.813 5.909 |
| VASP | supercell | r2scan+rvv10 | 420 eV | 99 | one point | +1 | −1770.66930 | 3.167 3.422 5.806 5.898 |
| VASP | supercell | r2scan+rvv10 | 420 eV | 99 | one point | -1 | −1759.45938 | 3.396 5.342 5.798 5.882 |
| VASP | supercell | r2scan+rvv10 | 420 eV | 99 | one point |  | −1765.04006 | 3.396 5.401 5.806 5.897; 3.180 3.413 5.693 5.874 |
| VASP | supercell distorted for a carrier | pbesol | 420 eV | 99 | one point | +1 | −700.33618 | 2.097 2.408 3.045 4.469 |
| VASP | supercell distorted for a carrier | pbesol | 420 eV | 99 | one point | +1 | −701.11619 | 2.073 2.384 3.717 4.512 |
| VASP | supercell distorted for a carrier | pbesol | 420 eV | 99 | one point | +1 | −701.11159 | 2.069 2.385 3.870 4.517 |
| VASP | supercell distorted for a carrier | pbesol | 420 eV | 99 | one point | +1 | −701.15252 | 2.079 2.386 3.895 4.496 |
| VASP | supercell distorted for a carrier | r2scan+rvv10 | 420 eV | 99 | one point | +1 | −1770.04149 | 3.210 3.468 4.977 5.832 |
| VASP | supercell distorted for a carrier | r2scan+rvv10 | 420 eV | 99 | one point | +1 | −1769.08303 | 3.232 3.491 4.184 5.791 |
| VASP | supercell | pbesol | 420 eV | 99 | one point | +1 | −701.74072 | 2.044 2.349 4.473 4.582 |
| VASP | supercell | pbesol | 420 eV | 99 | one point | +1 | −701.73428 | 2.033 2.349 4.474 4.572 |
| VASP | supercell | pbesol | 420 eV | 99 | one point |  | −698.38964 | 1.999 2.307 4.419 4.536 |
